# The RPA on the volume for F1-1: SrLi2ThO4

Its other runs
| Program | Run | Functional | Cutoff or basis | k-mesh | Å³/atom | Energy (eV) | With exact exchange (eV) | RPA correlation (eV) |
| --- | --- | --- | --- | --- | --- | --- | --- | --- |
| VASP | RPA | pbe orbitals | 540 eV | 6×6×6 | 12.860 | −127.17415 |  |  |
| VASP | RPA | pbe orbitals | 540 eV | 2×1×2 | 12.860 | −127.09437 |  |  |
| VASP | RPA | pbe orbitals | 540 eV | 2×2×2 | 12.860 | −127.15617 |  |  |
| VASP | RPA | pbe orbitals | 540 eV | 2×3×3 | 12.860 | −127.17282 |  |  |
| VASP | RPA | pbe orbitals | 540 eV | 6×6×6 | 11.636 | −126.12043 |  |  |
| VASP | RPA | pbe orbitals | 540 eV | 6×6×6 | 14.212 | −127.00375 |  |  |
| VASP | RPA | pbe orbitals | 540 eV | 2×1×2 | 11.636 | −126.01472 | −230.24310 | −171.46871 |
| VASP | RPA | pbe orbitals | 400 eV | 2×1×2 | 11.636 | −124.69956 | −229.40613 | −147.49836 |
| VASP | RPA | pbe orbitals | 400 eV | 2×2×2 | 11.636 | −124.77914 | −228.09998 | −148.08797 |
| VASP | RPA | pbe orbitals | 400 eV | 2×3×3 | 11.636 | −124.79839 | −227.38384 | −148.31102 |
| VASP | RPA | pbe orbitals | 540 eV | 2×2×2 | 11.636 | −126.09970 |  |  |
| VASP | RPA | pbe orbitals | 540 eV | 2×3×3 | 11.636 | −126.11944 |  |  |
| VASP | RPA | pbe orbitals | 540 eV | 2×1×2 | 14.212 | −126.93498 | −231.21634 | −170.58722 |
| VASP | RPA | pbe orbitals | 400 eV | 2×1×2 | 14.212 | −125.62706 | −230.39469 | −147.08249 |
| VASP | RPA | pbe orbitals | 400 eV | 2×2×2 | 14.212 | −125.70090 | −229.33768 | −147.54209 |
| VASP | RPA | pbe orbitals | 400 eV | 2×3×3 | 14.212 | −125.70922 | −228.72701 | −147.77523 |
| VASP | RPA | pbe orbitals | 540 eV | 2×2×2 | 14.212 | −126.98824 |  |  |
| VASP | RPA | pbe orbitals | 540 eV | 2×3×3 | 14.212 | −127.00101 |  |  |
